# An interface by DFT for F3-1: Hf8GaMo4

Its self-consistent runs, the preliminary ones and those for corrections included. Energies and band edges depend on the cutoff and k-points, and different programs and functionals share no zero
| Program | Functional | Cutoff (eV) | Cell | Å³/atom | k-points | Energy (eV) | Pressure (GPa) | Largest force (eV/Å) |
| --- | --- | --- | --- | --- | --- | --- | --- | --- |
| Our DFT code | r2scan | 500 | Hf8Mo4Ga1 | 19.238 | 16 | −149526.83365 | 1.614 | 0.0604 |
| Our DFT code | r2scan | 500 | Hf8Mo4Ga1 | 19.446 | 47 | −149526.86525 | −0.001 | 0.0031 |
| Our DFT code | r2scan | 500 | Hf8Mo4Ga1 | 19.446 | 113 | −149526.86186 | 0.027 | 0.0129 |
| Our DFT code | r2scan | 500 | Cu1 | 11.471 | 35 | −6631.25096 | −0.376 | 0.0000 |
| Our DFT code | r2scan | 500 | Cu1 | 11.438 | 256 | −6631.23886 | 0.003 | 0.0000 |
| Our DFT code | r2scan | 500 | Cu1 | 11.438 | 511 | −6631.23850 | −0.001 | 0.0000 |
| Our DFT code | r2scan | 500 | Hf8Mo4Ga1 | 44.607 | 25 | −149520.73831 | −0.542 | 0.6872 |
| Our DFT code | r2scan | 500 | Hf8Mo4Ga1 | 44.607 | 61 | −149520.73047 | −0.558 | 0.6825 |
| Our DFT code | r2scan | 500 | Hf8Mo4Ga1 | 19.446 | 234 | −149526.86178 | 0.040 | 0.0189 |
| Our DFT code | r2scan | 500 | Hf8Mo4Ga1 | 44.607 | 25 | −149520.77832 | −0.397 | 0.0042 |
| Our DFT code | r2scan | 500 | Cu5 | 24.816 | 27 | −33155.11725 | −1.174 | 0.0112 |
| Our DFT code | r2scan | 500 | Cu5 | 24.816 | 52 | −33155.10814 | −1.154 | 0.0404 |
| Our DFT code | r2scan | 500 | Cu1 | 11.438 | 4061 | −6631.23854 | 0.003 | 0.0000 |
| Our DFT code | r2scan | 500 | Cu5 | 27.426 | 57 | −33154.75405 | −4.061 | 0.0033 |
| Our DFT code | r2scan | 500 | Hf8Mo4Ga1Cu20 | 24.735 | 20 | −282144.81494 | −2.292 | 0.0453 |
| Our DFT code | r2scan | 500 | Hf8Mo4Ga1Cu20 | 24.735 | 41 | −282144.73222 | −2.273 | 0.0393 |
| Our DFT code | r2scan | 500 | Hf8Mo4Ga1 | 62.788 | 41 | −149520.76592 | −0.290 | 0.0241 |
| Our DFT code | r2scan | 500 | Cu20 | 40.812 | 25 | −132618.98052 | −2.735 | 0.0167 |
| Our DFT code | r2scan | 500 | Hf8Mo4Ga1Cu20 | 24.468 | 20 | −282143.97427 | −2.352 | 0.0851 |
| Our DFT code | r2scan | 500 | Hf8Mo4Ga1Cu20 | 24.468 | 41 | −282143.95793 | −2.327 | 0.0748 |
| Our DFT code | r2scan | 500 | Hf8Mo4Ga1 | 62.110 | 41 | −149520.76592 | −0.293 | 0.0241 |
| Our DFT code | r2scan | 500 | Cu20 | 40.372 | 25 | −132618.98052 | −2.765 | 0.0166 |
